# Phonons of SiO2 in DFT: TiRe6Si2O18

Calculated with VASP (r²SCAN+rVV10) and phonopy.

## The displacements

| Run | Atom | Displacement (Å) | Energy above the undisplaced cell (meV) | Restoring force over displacement (eV/Å²) | Electronic steps |
| --- | --- | --- | --- | --- | --- |
| 1 | O 1 | 0.0200 0.0000 0.0000 | 8.00 | 16.337 | 9 |
| 2 | O 1 | −0.0100 0.0173 0.0000 | 8.47 | 18.900 | 9 |
| 3 | O 1 | 0.0000 0.0000 0.0200 | 10.12 | 25.937 | 9 |
| 4 | Si 49 | 0.0200 0.0000 0.0000 | 14.74 | 50.508 | 9 |
| 5 | Si 49 | 0.0000 0.0000 0.0200 | 14.59 | 49.474 | 9 |
| 6 | O 1 | −0.0200 0.0000 0.0000 | 7.86 | 15.917 | 9 |
| 7 | O 1 | 0.0100 −0.0173 0.0000 | 8.60 | 19.413 | 9 |
| 8 | O 1 | 0.0000 0.0000 −0.0200 | 9.84 | 26.944 | 9 |
| 9 | Si 49 | −0.0200 0.0000 0.0000 | 14.37 | 48.061 | 9 |
| 10 | Si 49 | 0.0000 0.0000 −0.0200 | 14.59 | 49.472 | 9 |

## The run that the report quotes

```
DAV:   3    -0.704709250699E+03    0.90952E-02   -0.37135E-01   792   0.144E+00    0.203E+00
DAV:   4    -0.704689998689E+03    0.19252E-01   -0.66452E-02   792   0.926E-01    0.249E-01
DAV:   5    -0.704690040653E+03   -0.41965E-04   -0.41725E-03   808   0.223E-01    0.569E-02
DAV:   6    -0.704690086599E+03   -0.45946E-04   -0.11957E-04   800   0.377E-02    0.419E-02
DAV:   7    -0.704690116950E+03   -0.30352E-04   -0.35707E-05   800   0.218E-02    0.870E-03
DAV:   8    -0.704690121863E+03   -0.49125E-05   -0.16687E-06   456   0.804E-03    0.383E-03
DAV:   9    -0.704690120812E+03    0.10514E-05   -0.11126E-06   440   0.443E-03
   1 F= -.70469012E+03 E0= -.70469012E+03  d E =-.366610E-28
```

```
  FREE ENERGIE OF THE ION-ELECTRON SYSTEM (eV)
  ---------------------------------------------------
  free  energy   TOTEN  =      -704.69012081 eV

  energy  without entropy=     -704.69012081  energy(sigma->0) =     -704.69012081
 POSITION                                       TOTAL-FORCE (eV/Angst)
 -----------------------------------------------------------------------------------
     -1.11279      3.04204      2.98775         0.063563      0.005780     -0.009983
      3.75156      3.04204      2.98775        -0.012612     -0.001784     -0.010105
     -3.54496      7.25468      2.98775        -0.002029      0.010576     -0.007483
      1.31939      7.25468      2.98775        -0.010494     -0.012914     -0.010524
     -1.11279      3.04204      8.36181         0.006189      0.003765     -0.007307
      3.75156      3.04204      8.36181        -0.008646     -0.001623     -0.009899
     -3.54496      7.25468      8.36181        -0.001298      0.007506     -0.003540
      1.31939      7.25468      8.36181        -0.004039     -0.004602     -0.010593
      0.75870      3.65533      4.77910         0.005596     -0.000484     -0.004580
      5.62305      3.65533      4.77910        -0.000164      0.004351     -0.002853
     -1.67347      7.86798      4.77910        -0.001753      0.004793     -0.006710
      3.19087      7.86798      4.77910         0.005736     -0.009374      0.011032
      0.75870      3.65533     10.15317         0.008424     -0.028914      0.028534
      5.62305      3.65533     10.15317        -0.015486      0.013654     -0.017085
     -1.67347      7.86798     10.15317        -0.003973      0.007542     -0.005633
      3.19087      7.86798     10.15317         0.009242     -0.004663     -0.004829
      0.35409      1.72793      1.19639         0.478602     -0.073722     -0.171469
      5.21843      1.72793      1.19639        -0.039670     -0.004457      0.002409
     -2.07809      5.94057      1.19639         0.001035      0.003085     -0.003532
      2.78626      5.94057      1.19639        -0.000944     -0.008062     -0.004426
      0.35409      1.72793      6.57045         0.005664     -0.002719     -0.005943
      5.21843      1.72793      6.57045        -0.004956     -0.001912      0.000371
     -2.07809      5.94057      6.57045         0.001269     -0.001246     -0.003643
      2.78626      5.94057      6.57045        -0.001191     -0.005124     -0.001189
      1.31939      1.17061      4.17768        -0.007408      0.000857     -0.008647
      6.18373      1.17061      4.17768        -0.010927      0.002273      0.018180
     -1.11279      5.38326      4.17768        -0.001377     -0.003868      0.000954
      3.75156      5.38326      4.17768        -0.002778     -0.002933      0.003415
      1.31939      1.17061      9.55175        -0.020910      0.015325      0.035976
      6.18373      1.17061      9.55175        -0.010133     -0.015197     -0.015411
     -1.11279      5.38326      9.55175         0.002611     -0.001601      0.002809
      3.75156      5.38326      9.55175        -0.004458     -0.000105      0.003362
      2.78626      2.48472      0.59497        -0.041990      0.000300      0.001238
      7.65060      2.48472      0.59497         0.216715     -0.081397      0.187517
      0.35409      6.69737      0.59497        -0.002272     -0.001528      0.002749
      5.21843      6.69737      0.59497         0.003552      0.008891      0.004367
      2.78626      2.48472      5.96904        -0.004290      0.000739      0.000943
      7.65060      2.48472      5.96904         0.004945      0.004488      0.007053
      0.35409      6.69737      5.96904        -0.002176      0.000870      0.003602
      5.21843      6.69737      5.96904         0.003745      0.003008      0.005725
      3.19087      0.55732      2.38632        -0.011408     -0.000934      0.006658
      8.05522      0.55732      2.38632         0.115415      0.128178     -0.047957
      0.75870      4.76996      2.38632         0.001762     -0.013881      0.004536
      5.62305      4.76996      2.38632        -0.000106      0.005252      0.008824
      3.19087      0.55732      7.76039        -0.004689     -0.002183      0.012696
      8.05522      0.55732      7.76039         0.006756     -0.001042      0.005039
      0.75870      4.76996      7.76039         0.001628     -0.007083      0.013666
      5.62305      4.76996      7.76039         0.002503      0.001585      0.005346
     -1.10769      1.95321      1.79136        -1.011305     -0.025416      0.055237
      3.73666      1.95321      1.79136         0.051649     -0.000562      0.005094
     -3.55986      6.16586      1.79136        -0.001510     -0.016489     -0.000892
      1.30448      6.16586      1.79136         0.007547      0.025012      0.002981
     -1.12769      1.95321      7.16542        -0.011827      0.000030     -0.000474
      3.73666      1.95321      7.16542         0.009560      0.005255     -0.000618
     -3.55986      6.16586      7.16542        -0.004773     -0.003797     -0.002824
      1.30448      6.16586      7.16542         0.003480      0.008820     -0.000363
      1.30448      2.25943      0.00000         0.097662      0.033472     -0.099540
      6.16883      2.25943      0.00000         0.097003     -0.005969      0.059150
     -1.12769      6.47208      0.00000         0.000346     -0.006298      0.003908
      3.73666      6.47208      0.00000        -0.009174      0.001383     -0.001378
      1.30448      2.25943      5.37407        -0.000068      0.005768      0.013363
      6.16883      2.25943      5.37407         0.000077     -0.012008     -0.014493
     -1.12769      6.47208      5.37407         0.001597     -0.002509      0.002657
      3.73666      6.47208      5.37407        -0.006576      0.006117     -0.004972
      2.25538      0.00000      3.58271         0.015415     -0.015532      0.008897
      7.11972      0.00000      3.58271         0.034995      0.042026     -0.044264
     -0.17679      4.21265      3.58271        -0.000126      0.022299      0.021485
      4.68755      4.21265      3.58271         0.010752      0.000367     -0.000767
      2.25538      0.00000      8.95678         0.016463     -0.019338     -0.011235
      7.11972      0.00000      8.95678        -0.006283      0.015756      0.011717
     -0.17679      4.21265      8.95678        -0.021809      0.006896     -0.016493
      4.68755      4.21265      8.95678         0.014129     -0.004746      0.010169
 -----------------------------------------------------------------------------------
    total drift:                                0.000012      0.000890      0.000303
```

## Frequencies at the wave vectors that the supercell holds, in THz

(0.000, 0.000, 0.500): 1.74 4.11 4.11 5.24 5.68 5.68 6.23 8.23 8.23 11.99 12.46 12.91 12.91 13.95 13.95 17.46 17.46 23.52 23.74 23.99 23.99 31.80 32.39 32.39 33.37 36.40 36.40

(0.500, 0.500, 0.500): 2.17 2.28 3.86 5.54 5.81 7.46 8.80 8.89 9.98 10.60 10.77 12.36 12.64 13.27 13.86 16.10 18.60 21.71 24.13 24.32 25.70 32.10 32.18 32.22 34.69 35.06 35.28

(0.500, 0.000, 0.000): 2.17 4.15 4.35 4.48 5.29 7.15 8.19 9.20 9.75 10.58 10.98 12.66 12.97 13.29 14.43 15.57 19.57 21.69 23.97 24.51 24.70 31.90 32.38 32.48 34.49 35.24 35.86

Further known sources of error: the phonons' missing dipole–dipole term.
